# Phonons of Rb in DFT: Rb2Sr2AsN

Calculated with VASP (r²SCAN+rVV10) and phonopy.

## The displacements

| Run | Atom | Displacement (Å) | Energy above the undisplaced cell (meV) | Restoring force over displacement (eV/Å²) | Electronic steps |
| --- | --- | --- | --- | --- | --- |
| 1 | Rb 1 | 0.0000 0.0141 0.0141 | 0.07 | 0.363 | 11 |
| 2 | Rb 1 | 0.0000 −0.0141 −0.0141 | 0.07 | 0.361 | 13 |

## The run that the report quotes

```
DAV:   5    -0.126919737284E+03    0.86737E-03   -0.52141E-03  1992   0.315E-01    0.391E-01
DAV:   6    -0.126919735601E+03    0.16829E-05   -0.88151E-05  1792   0.455E-02    0.216E-01
DAV:   7    -0.126919763919E+03   -0.28317E-04   -0.61595E-05  1656   0.483E-02    0.117E-01
DAV:   8    -0.126919767851E+03   -0.39326E-05   -0.45054E-06  2236   0.101E-02    0.723E-02
DAV:   9    -0.126919769767E+03   -0.19155E-05   -0.15409E-06  1152   0.838E-03    0.456E-02
DAV:  10    -0.126919770541E+03   -0.77429E-06   -0.40466E-07  1056   0.391E-03    0.389E-03
DAV:  11    -0.126919770555E+03   -0.14124E-07   -0.12437E-07   892   0.177E-03
   1 F= -.12691977E+03 E0= -.12690509E+03  d E =-.293618E-01
```

```
  FREE ENERGIE OF THE ION-ELECTRON SYSTEM (eV)
  ---------------------------------------------------
  free  energy   TOTEN  =      -126.91977056 eV

  energy  without entropy=     -126.89040874  energy(sigma->0) =     -126.90508965
 POSITION                                       TOTAL-FORCE (eV/Angst)
 -----------------------------------------------------------------------------------
      0.00000      0.01414      0.01414         0.000000     -0.005129     -0.005129
      0.00000      3.59597      3.59597         0.000000      0.003113      0.003113
      3.59597      0.00000      3.59597         0.001644     -0.000192      0.001472
      3.59597      3.59597      7.19193        -0.001644      0.001472     -0.000192
      3.59597      3.59597      0.00000         0.001644      0.001472     -0.000192
      3.59597      7.19193      3.59597        -0.001644     -0.000192      0.001472
      7.19193      3.59597      3.59597         0.000000     -0.000175     -0.000175
      7.19193      7.19193      7.19193         0.000000     -0.000369     -0.000369
 -----------------------------------------------------------------------------------
    total drift:                               -0.000000      0.000059      0.000059
```

## Frequencies at the wave vectors that the supercell holds, in THz

(0.500, 0.500, 0.500): 0.54 0.54 1.52

(0.500, 0.000, 0.500): 1.02 1.02 1.54
